# A search for the first reaction for SrPo: SrVPo3

Its self-consistent runs, the preliminary ones and those for corrections included. Energies and band edges depend on the program, functional, cutoff and k-points. VASP's pressures are less well converged than its energies
| Program | Functional | Cutoff (eV) | Cell | Å³/atom | k-points | Energy (eV) | Pressure (GPa) | Largest force (eV/Å) |
| --- | --- | --- | --- | --- | --- | --- | --- | --- |
| VASP | r2scan+rvv10 (spin) | 500 | Sr4Po3 | 44.536 | 4 | −264.79764 |  | 0.1255 |
| VASP | r2scan+rvv10 | 600 | Sr4Po3 | 43.106 | 4 | −264.84419 | 0.022 | 0.0052 |
| VASP | r2scan+rvv10 | 600 | Sr4Po3 | 43.106 | 14 | −264.84312 | 0.018 | 0.0182 |
| VASP | r2scan+rvv10 (spin) | 500 | Sr6Po8 | 40.894 | 6 | −605.95530 |  | 0.0855 |
| VASP | r2scan+rvv10 (spin) | 600 | Sr6Po8 | 38.453 | 10 | −606.23616 | 0.051 | 0.0100 |
| VASP | r2scan+rvv10 | 500 | Sr6Po8 | 38.453 | 16 | −606.60021 |  | 0.0669 |
| VASP | r2scan+rvv10 (spin) | 500 | Sr6Po8 | 38.453 | 16 | −606.60021 |  | 0.0676 |
| VASP | r2scan+rvv10 (spin) | 500 | Sr6Po8 | 38.453 | 16 | −606.60022 |  | 0.0701 |
| VASP | r2scan+rvv10 (spin) | 500 | Sr6Po8 | 38.453 | 16 | −606.60878 |  | 0.0619 |
| VASP | r2scan+rvv10 (spin) | 500 | Sr6Po8 | 38.453 | 16 | −606.61095 |  | 0.0611 |
| VASP | r2scan+rvv10 (spin) | 600 | Sr6Po8 | 38.453 | 37 | −606.74879 | −0.211 | 0.0659 |
| VASP | r2scan+rvv10 (spin) | 600 | Sr6Po8 | 38.453 | 37 | −606.74879 | −0.211 | 0.0667 |
| VASP | r2scan+rvv10 (spin) | 500 | Sr2Po4 | 38.914 | 6 | −281.09069 |  | 0.0006 |
| VASP | r2scan+rvv10 | 600 | Sr2Po4 | 37.477 | 6 | −281.14522 | −0.000 | 0.0011 |
| VASP | r2scan+rvv10 | 600 | Sr2Po4 | 37.477 | 18 | −281.13115 | 0.014 | 0.0088 |
| VASP | r2scan+rvv10 (spin) | 500 | Sr22Po20 | 37.101 | 3 | −1654.92029 |  | 2.5135 |
| VASP | r2scan+rvv10 (spin) | 500 | Sr4Po2O2 | 27.985 | 9 | −226.64371 |  | 0.1255 |
| VASP | r2scan+rvv10 | 600 | Sr4Po2O2 | 27.808 | 6 | −226.63246 | −0.038 | 0.0062 |
| VASP | r2scan+rvv10 | 600 | Sr4Po2O2 | 27.808 | 18 | −226.66216 | −0.060 | 0.0160 |
